# Searches of neighbouring compositions: BeCr2Pt2F12

DFT here is VASP in r²SCAN+rVV10. “The potential” is a learned interatomic potential.

Cr2PtF8, as DFT relaxed it:
C2/c; a 16.509, b 4.814, c 7.079, α 90.0, β 108.5, γ 90.0
Cr 8f 0.167 0.499 0.168
Pt 4a 0.000 0.000 0.000
F 8f 0.225 0.823 0.299
F 8f 0.113 0.826 0.534
F 8f 0.335 0.149 0.583
F 8f 0.059 0.662 0.138
Cr has 6 F at 1.91 Å; Pt has 4 F at 1.98–1.99 Å.

The relaxation of Cr2PtF8 on the coarser k-mesh, printed by the script:
step   energy/eV  volume/Å³  force/(eV/Å)  pressure/GPa  cycles
   1  -269.37698    273.058        0.1526          0.76      22
   2  -269.40772    267.629        0.1339          1.48      11
   3  -269.43117    266.789        0.0131        -0.017      14

VASP's OSZICAR for Cr2PtF8, on the final 5×4×3 k-mesh:
       N       E                     dE             d eps       ncg     rms          rms(c)
DAV:   1     0.614055431469E+04    0.61406E+04   -0.10180E+05 18264   0.233E+03
DAV:   2     0.955920389763E+03   -0.51846E+04   -0.49566E+04 22042   0.123E+03
DAV:   3    -0.181682202835E+03   -0.11376E+04   -0.10562E+04 30172   0.678E+02
DAV:   4    -0.359563599475E+03   -0.17788E+03   -0.16291E+03 31952   0.323E+02
DAV:   5    -0.383133093400E+03   -0.23569E+02   -0.22023E+02 32024   0.101E+02
DAV:   6    -0.386986523660E+03   -0.38534E+01   -0.35994E+01 31944   0.431E+01    0.982E+01
DAV:   7    -0.273881523559E+03    0.11311E+03   -0.65379E+01 28664   0.843E+01    0.619E+01
DAV:   8    -0.268673922256E+03    0.52076E+01   -0.48266E+01 30744   0.698E+01    0.360E+01
DAV:   9    -0.269685048446E+03   -0.10111E+01   -0.48803E+00 31720   0.174E+01    0.332E+01
DAV:  10    -0.269738105072E+03   -0.53057E-01   -0.14529E+00 29960   0.121E+01    0.113E+01
DAV:  11    -0.269414562548E+03    0.32354E+00   -0.13865E+00 30968   0.216E+01    0.695E+00
DAV:  12    -0.269438583765E+03   -0.24021E-01   -0.25852E-01 31888   0.305E+00    0.298E+00
DAV:  13    -0.269441657144E+03   -0.30734E-02   -0.25506E-02 30368   0.227E+00    0.203E+00
DAV:  14    -0.269439724309E+03    0.19328E-02   -0.92904E-03 31704   0.813E-01    0.112E+00
DAV:  15    -0.269436728598E+03    0.29957E-02   -0.60601E-03 30304   0.150E+00    0.526E-01
DAV:  16    -0.269436678285E+03    0.50313E-04   -0.11092E-03 30368   0.300E-01    0.315E-01
DAV:  17    -0.269436654118E+03    0.24167E-04   -0.21232E-04 28520   0.213E-01    0.216E-01
DAV:  18    -0.269436686962E+03   -0.32844E-04   -0.42289E-05 17640   0.824E-02    0.115E-01
DAV:  19    -0.269436698534E+03   -0.11573E-04   -0.49758E-05 17400   0.106E-01    0.570E-02
DAV:  20    -0.269436698870E+03   -0.33594E-06   -0.34346E-05 17112   0.593E-02
   1 F= -.26943670E+03 E0= -.26943670E+03  d E =-.121357E-25  mag=    12.0001

CrPtF5, as DFT relaxed it:
C2/c; a 10.676, b 9.466, c 7.084, α 90.0, β 96.2, γ 90.0
Cr 4c 0.250 0.750 0.500
Cr 4a 0.000 0.000 0.500
Pt 4d 0.250 0.750 0.000
Pt 4b 0.000 0.500 0.500
F 8f 0.097 0.341 0.903
F 4e 0.000 0.074 0.750
F 8f 0.919 0.166 0.074
F 4e 0.000 0.594 0.750
F 8f 0.755 0.665 0.757
F 8f 0.341 0.588 0.428
Cr has 6 F at 1.90–1.91 Å; Pt has 4 F at 1.98–1.99 Å.

The relaxation of CrPtF5 on the coarser k-mesh, printed by the script:
step   energy/eV  volume/Å³  force/(eV/Å)  pressure/GPa  cycles
   1  -389.15549    362.415        0.1498         0.672      22
   2  -389.18517    355.212          0.14         1.483      11
   3  -389.21173    355.811        0.0164        -0.022      13

VASP's OSZICAR for CrPtF5, on the final 4×4×4 k-mesh:
       N       E                     dE             d eps       ncg     rms          rms(c)
DAV:   1     0.810853917188E+04    0.81085E+04   -0.13445E+05 18128   0.226E+03
DAV:   2     0.117399046932E+04   -0.69345E+04   -0.66189E+04 22264   0.121E+03
DAV:   3    -0.288273129912E+03   -0.14623E+04   -0.13613E+04 29896   0.660E+02
DAV:   4    -0.512142829991E+03   -0.22387E+03   -0.20378E+03 32488   0.322E+02
DAV:   5    -0.541929771646E+03   -0.29787E+02   -0.27578E+02 32248   0.986E+01
DAV:   6    -0.547111881319E+03   -0.51821E+01   -0.48031E+01 32384   0.431E+01    0.133E+02
DAV:   7    -0.393352975284E+03    0.15376E+03   -0.83546E+01 29312   0.777E+01    0.843E+01
DAV:   8    -0.388203280145E+03    0.51497E+01   -0.52162E+01 30712   0.600E+01    0.503E+01
DAV:   9    -0.389599935834E+03   -0.13967E+01   -0.70468E+00 32080   0.175E+01    0.432E+01
DAV:  10    -0.389613007143E+03   -0.13071E-01   -0.22389E+00 29696   0.153E+01    0.101E+01
DAV:  11    -0.389182560516E+03    0.43045E+00   -0.20020E+00 31144   0.176E+01    0.983E+00
DAV:  12    -0.389211840589E+03   -0.29280E-01   -0.38215E-01 31352   0.326E+00    0.516E+00
DAV:  13    -0.389211374205E+03    0.46638E-03   -0.42710E-02 30624   0.194E+00    0.413E+00
DAV:  14    -0.389213622371E+03   -0.22482E-02   -0.17642E-02 31048   0.105E+00    0.265E+00
DAV:  15    -0.389208991510E+03    0.46309E-02   -0.80085E-03 30784   0.142E+00    0.184E+00
DAV:  16    -0.389209093827E+03   -0.10232E-03   -0.16109E-03 30480   0.321E-01    0.114E+00
DAV:  17    -0.389208939447E+03    0.15438E-03   -0.40936E-04 31904   0.169E-01    0.957E-01
DAV:  18    -0.389208886644E+03    0.52803E-04   -0.25826E-04 27968   0.123E-01    0.670E-01
DAV:  19    -0.389208874802E+03    0.11842E-04   -0.69677E-05 21504   0.781E-02    0.442E-01
DAV:  20    -0.389208864069E+03    0.10733E-04   -0.79159E-05 20768   0.741E-02    0.278E-01
DAV:  21    -0.389208860943E+03    0.31261E-05   -0.19933E-05 12664   0.488E-02
   1 F= -.38920886E+03 E0= -.38920886E+03  d E =-.241773E-43  mag=    12.0000

BePtF4, as DFT relaxed it:
P21/c; a 9.169, b 4.644, c 7.531, α 90.0, β 109.0, γ 90.0
Be 4e 0.096 0.936 0.809
Pt 4e 0.350 0.896 0.188
F 4e 0.038 0.625 0.812
F 4e 0.233 0.557 0.229
F 4e 0.156 0.060 0.012
F 4e 0.460 0.233 0.128
Be has 4 F at 1.54–1.56 Å; Pt has 4 F at 1.99 Å.

The relaxation of BePtF4 on the coarser k-mesh, printed by the script:
step   energy/eV  volume/Å³  force/(eV/Å)  pressure/GPa  cycles
   1  -320.99737    312.875        0.2585         0.518       7
   2  -321.02277    306.647        0.2525         0.983      11
   3  -321.05506     302.03        0.0379         0.121      11
   4  -321.05583    303.192        0.0217        -0.039      12

VASP's OSZICAR for BePtF4, on the final 5×3×3 k-mesh:
       N       E                     dE             d eps       ncg     rms          rms(c)
DAV:   1    -0.321077817287E+03   -0.32108E+03   -0.51124E+00  4888   0.148E+01    0.920E+00
DAV:   2    -0.321056185326E+03    0.21632E-01   -0.26989E-01  6040   0.436E+00    0.181E+00
DAV:   3    -0.321054937737E+03    0.12476E-02   -0.29902E-02  5680   0.117E+00    0.125E+00
DAV:   4    -0.321056093974E+03   -0.11562E-02   -0.45402E-03  5600   0.398E-01    0.561E-01
DAV:   5    -0.321056319535E+03   -0.22556E-03   -0.12822E-03  5392   0.280E-01    0.950E-02
DAV:   6    -0.321056313125E+03    0.64104E-05   -0.11289E-04  5576   0.109E-01    0.404E-02
DAV:   7    -0.321056314190E+03   -0.10656E-05   -0.10880E-05  3088   0.307E-02
   1 F= -.32105631E+03 E0= -.32105631E+03  d E =-.180060E-29

BeF2, as DFT relaxed it:
P3121; a 4.625, b 4.625, c 5.103, α 90.0, β 90.0, γ 120.0
Be 3a 0.458 0.000 0.333
F 6c 0.409 0.286 0.228
Be has 4 F at 1.54–1.55 Å.

The relaxation of BeF2 on the coarser k-mesh, printed by the script:
step  energy/eV  volume/Å³  force/(eV/Å)  pressure/GPa  cycles
   1   -61.4806     98.811        0.0491        -0.389       7
   2  -61.49306     96.847        0.0432        -0.147       9
   3  -61.49302     92.295        0.0742        -0.159      11
   4  -61.49995      94.54        0.0062        -0.032      17

VASP's OSZICAR for BeF2, on the final 6×6×5 k-mesh:
       N       E                     dE             d eps       ncg     rms          rms(c)
DAV:   1    -0.615183457587E+02   -0.61518E+02   -0.98513E-01  2880   0.972E+00    0.852E-01
DAV:   2    -0.615028941962E+02    0.15452E-01   -0.49252E-02  4256   0.221E+00    0.396E-01
DAV:   3    -0.615003196820E+02    0.25745E-02   -0.63431E-03  3920   0.576E-01    0.204E-01
DAV:   4    -0.615001477589E+02    0.17192E-03   -0.15035E-03  4304   0.512E-01    0.573E-02
DAV:   5    -0.615000910010E+02    0.56758E-04   -0.20602E-04  4000   0.164E-01    0.136E-02
DAV:   6    -0.615000991180E+02   -0.81170E-05   -0.10938E-05  3440   0.280E-02    0.528E-03
DAV:   7    -0.615000988145E+02    0.30347E-06   -0.12371E-06  2368   0.142E-02
   1 F= -.61500099E+02 E0= -.61500099E+02  d E =-.765701E-25

The lowest states of the two searches for CrPtF5, in the potential:
group  atoms  Å³/atom  meV/atom
C2/c      28    12.94       0.0
P2/c      14    12.94       2.1
P2/c      14    12.94       2.1
C2/c      28    12.98       2.2
P-1       14    12.98       3.6
P-1       14    12.99       3.6
P-1       28    13.14       5.5
P-1       28    13.10       6.0
P-1       28    13.07       8.3
P21/m     14    14.19       8.3
P-1       28    13.24       8.7
P-1       28    13.17       8.9

The lowest of them:
C2/c; a 10.769, b 9.507, c 7.117, α 90.0, β 95.9, γ 90.0
Cr 4c 0.250 0.750 0.500
Cr 4a 0.000 0.000 0.500
Pt 4d 0.250 0.750 0.000
Pt 4b 0.000 0.500 0.500
F 8f 0.101 0.345 0.907
F 4e 0.000 0.068 0.750
F 8f 0.916 0.165 0.067
F 4e 0.000 0.592 0.750
F 8f 0.755 0.669 0.757
F 8f 0.344 0.591 0.433
Cr has 6 F at 1.89–1.91 Å; Pt has 4 F at 1.98 Å.

The lowest states of the two searches for Cr2PtF8, in the potential:
group  atoms  Å³/atom  meV/atom
C2/c      22    12.41       0.0
C2/c      22    12.44       0.6
P-1       11    13.46       6.8
P-1       11    13.47       6.8
P21/c     22    13.41       7.4
P21/c     22    13.40       7.4
P-1       22    13.91      10.8
C2/m      11    14.08      10.9
C2/m      11    14.09      10.9
C2/m      44    13.05      11.7
C2/m      44    13.05      12.5
C2/m      11    14.14      13.0

The lowest of them:
C2/c; a 16.606, b 4.873, c 7.138, α 90.0, β 109.0, γ 90.0
Cr 8f 0.167 0.500 0.668
Pt 4a 0.000 0.000 0.500
F 8f 0.227 0.819 0.794
F 8f 0.111 0.821 0.040
F 8f 0.334 0.136 0.083
F 8f 0.060 0.668 0.635
Cr has 6 F at 1.90 Å; Pt has 4 F at 1.97–1.98 Å.

The lowest states of the two searches for BePtF4, in the potential:
group    atoms  Å³/atom  meV/atom
P21/c       24    13.04       0.0
P21/c       24    13.04       0.0
P21/c       24    12.71       0.3
P21         24    13.31       6.1
C2/c        12    12.69       8.0
P1          12    13.91       8.7
P21         12    13.31       8.7
P21         12    13.31       8.7
P21         24    13.38       9.9
P4/n        12    12.79      10.4
P21         12    13.39      10.6
I212121     12    13.59      11.0

The lowest of them:
P21/c; a 9.180, b 4.666, c 7.717, α 90.0, β 108.8, γ 90.0
Be 4e 0.097 0.941 0.806
Pt 4e 0.350 0.893 0.184
F 4e 0.035 0.635 0.806
F 4e 0.230 0.561 0.224
F 4e 0.161 0.054 0.005
F 4e 0.465 0.228 0.132
Be has 4 F at 1.53–1.55 Å; Pt has 4 F at 1.98–1.99 Å.
